# More states and competing phases in DFT: LiGaPdI4

DFT here is VASP in r²SCAN+rVV10.

S4, as DFT relaxed it:
P1; a 8.475, b 14.676, c 14.755, α 109.7, β 90.2, γ 90.8
Li 0.731 0.567 0.436
Li 0.001 0.814 0.936
Li 0.002 0.327 0.952
Li 0.251 0.821 0.186
Li 0.725 0.062 0.932
Li 0.003 0.304 0.426
Li 0.001 0.825 0.444
Li 0.272 0.311 0.687
Ga 0.496 0.295 0.937
Ga 0.773 0.314 0.192
Ga 0.281 0.546 0.909
Ga 0.549 0.794 0.924
Ga 0.496 0.807 0.421
Ga 0.771 0.827 0.679
Ga 0.228 0.065 0.439
Ga 0.502 0.324 0.449
Pd 0.311 0.722 0.968
Pd 0.535 0.270 0.271
Pd 0.481 0.474 0.986
Pd 0.539 0.360 0.116
Pd 0.463 0.145 0.393
Pd 0.543 0.769 0.750
Pd 0.462 0.987 0.481
Pd 0.529 0.862 0.599
I 0.971 0.435 0.311
I 0.038 0.446 0.817
I 0.260 0.924 0.046
I 0.737 0.210 0.832
I 0.963 0.194 0.069
I 0.256 0.206 0.830
I 0.733 0.922 0.044
I 0.031 0.687 0.055
I 0.461 0.170 0.058
I 0.235 0.448 0.087
I 0.766 0.671 0.809
I 0.533 0.682 0.077
I 0.526 0.444 0.797
I 0.239 0.687 0.783
I 0.778 0.464 0.077
I 0.466 0.457 0.317
I 0.967 0.939 0.808
I 0.027 0.947 0.320
I 0.265 0.422 0.547
I 0.737 0.708 0.328
I 0.965 0.699 0.568
I 0.255 0.707 0.325
I 0.743 0.425 0.546
I 0.033 0.187 0.556
I 0.464 0.672 0.551
I 0.227 0.952 0.586
I 0.767 0.163 0.301
I 0.538 0.194 0.580
I 0.530 0.936 0.294
I 0.230 0.179 0.286
I 0.773 0.968 0.573
I 0.467 0.956 0.810
Li has 6 I at 2.86–3.23 Å; Ga has 2 or 3 I at 2.60–3.15 Å; Pd has 4 I at 2.66–3.05 Å; Ga–Pd contacts of 2.45–2.48 Å.

The relaxation of S4 on the coarser k-mesh, printed by the script:
step    energy/eV  volume/Å³  force/(eV/Å)  pressure/GPa  cycles
   1  -1105.85539   1671.053        0.1621         1.079      20
   2  -1105.95464   1704.695        0.1638         0.663      15
   3  -1106.02716   1727.406        0.0333         0.024      16

VASP's OSZICAR for S4, on the final 3×2×2 k-mesh:
       N       E                     dE             d eps       ncg     rms          rms(c)
DAV:   1    -0.110639611400E+04   -0.11064E+04   -0.14240E+01  6589   0.129E+01    0.969E+00
DAV:   2    -0.110621758239E+04    0.17853E+00   -0.11977E+00  7736   0.941E+00    0.649E+00
DAV:   3    -0.110624125794E+04   -0.23676E-01   -0.37175E-01  7458   0.374E+00    0.439E+00
DAV:   4    -0.110625219650E+04   -0.10939E-01   -0.12520E-01  9392   0.869E-01    0.394E+00
DAV:   5    -0.110625454716E+04   -0.23507E-02   -0.69720E-02  8801   0.564E-01    0.349E+00
DAV:   6    -0.110625193201E+04    0.26151E-02   -0.23608E-02  8856   0.384E-01    0.141E+00
DAV:   7    -0.110625210313E+04   -0.17112E-03   -0.73359E-03  7792   0.515E-01    0.962E-01
DAV:   8    -0.110624986589E+04    0.22372E-02   -0.21773E-03  8680   0.313E-01    0.530E-01
DAV:   9    -0.110625107978E+04   -0.12139E-02   -0.98214E-04  7592   0.122E-01    0.431E-01
DAV:  10    -0.110625054507E+04    0.53471E-03   -0.44782E-04  7200   0.604E-02    0.129E-01
DAV:  11    -0.110625056691E+04   -0.21837E-04   -0.70181E-05  4712   0.477E-02    0.846E-02
DAV:  12    -0.110625052117E+04    0.45739E-04   -0.21724E-05  3984   0.393E-02    0.379E-02
DAV:  13    -0.110625057916E+04   -0.57985E-04   -0.15952E-05  3936   0.250E-02    0.665E-02
DAV:  14    -0.110625049562E+04    0.83534E-04   -0.13017E-05  3936   0.184E-02    0.820E-03
DAV:  15    -0.110625051556E+04   -0.19934E-04   -0.92492E-06  3936   0.148E-02    0.200E-02
DAV:  16    -0.110625052006E+04   -0.45046E-05   -0.64967E-06  3936   0.115E-02
   1 F= -.11062505E+04 E0= -.11062505E+04  d E =-.122897E-15

S15, as DFT relaxed it:
P1; a 8.414, b 8.423, c 12.248, α 90.0, β 89.6, γ 89.9
Li 0.730 0.995 0.120
Li 0.999 0.274 0.876
Li 0.497 0.217 0.375
Li 0.268 0.997 0.630
Ga 0.499 0.765 0.375
Ga 0.766 0.507 0.125
Ga 0.232 0.508 0.625
Ga 0.499 0.242 0.875
Pd 0.468 0.470 0.746
Pd 0.530 0.470 0.004
Pd 0.468 0.534 0.502
Pd 0.529 0.534 0.249
I 0.961 0.263 0.122
I 0.035 0.744 0.631
I 0.261 0.039 0.874
I 0.737 0.965 0.368
I 0.963 0.742 0.120
I 0.260 0.965 0.382
I 0.737 0.039 0.876
I 0.036 0.264 0.629
I 0.456 0.770 0.112
I 0.233 0.459 0.365
I 0.764 0.537 0.861
I 0.542 0.225 0.614
I 0.542 0.770 0.637
I 0.234 0.537 0.889
I 0.765 0.458 0.385
I 0.456 0.225 0.136
Li has 6 I at 2.89–3.05 Å; Ga has 2 I at 2.58–2.63 Å; Pd has 4 I at 2.67–3.01 Å.

The relaxation of S15 on the coarser k-mesh, printed by the script:
step   energy/eV  volume/Å³  force/(eV/Å)  pressure/GPa  cycles
   1  -552.71771    836.998        0.1432         1.092      21
   2  -552.77023    853.847        0.1522         0.765      11
   3  -552.80425     873.15        0.0303        -0.088      16
   4  -552.80659    867.956        0.0237             0      15

VASP's OSZICAR for S15, on the final 3×3×2 k-mesh:
       N       E                     dE             d eps       ncg     rms          rms(c)
DAV:   1    -0.553045317812E+03   -0.55305E+03   -0.71959E+00  4144   0.119E+01    0.705E+00
DAV:   2    -0.552985067549E+03    0.60250E-01   -0.57524E-01  4944   0.783E+00    0.472E+00
DAV:   3    -0.552994568010E+03   -0.95005E-02   -0.18113E-01  4800   0.391E+00    0.307E+00
DAV:   4    -0.552997152817E+03   -0.25848E-02   -0.62324E-02  5840   0.135E+00    0.258E+00
DAV:   5    -0.552998287699E+03   -0.11349E-02   -0.30559E-02  5426   0.621E-01    0.237E+00
DAV:   6    -0.552995552878E+03    0.27348E-02   -0.14954E-02  5528   0.519E-01    0.113E+00
DAV:   7    -0.552997438607E+03   -0.18857E-02   -0.64361E-03  4959   0.697E-01    0.115E+00
DAV:   8    -0.552997765781E+03   -0.32717E-03   -0.21768E-03  4872   0.129E-01    0.146E+00
DAV:   9    -0.552997915181E+03   -0.14940E-03   -0.48092E-04  4679   0.764E-02    0.164E+00
DAV:  10    -0.552997905058E+03    0.10123E-04   -0.74455E-05  3920   0.306E-02    0.167E+00
DAV:  11    -0.552998132689E+03   -0.22763E-03   -0.53802E-05  3715   0.426E-02    0.197E+00
DAV:  12    -0.552999104378E+03   -0.97169E-03   -0.18932E-03  4528   0.381E-01    0.238E+00
DAV:  13    -0.552999026703E+03    0.77675E-04   -0.32727E-04  4515   0.105E-01    0.225E+00
DAV:  14    -0.552998791646E+03    0.23506E-03   -0.27049E-05  3136   0.398E-02    0.204E+00
DAV:  15    -0.552997720561E+03    0.10711E-02   -0.53161E-04  4598   0.170E-01    0.136E+00
DAV:  16    -0.552997518877E+03    0.20168E-03   -0.10446E-04  4480   0.438E-02    0.120E+00
DAV:  17    -0.552997235050E+03    0.28383E-03   -0.10506E-04  4267   0.810E-02    0.105E+00
DAV:  18    -0.552997051443E+03    0.18361E-03   -0.66424E-05  4080   0.510E-02    0.916E-01
DAV:  19    -0.552996737636E+03    0.31381E-03   -0.36417E-05  3371   0.549E-02    0.649E-01
DAV:  20    -0.552996569522E+03    0.16811E-03   -0.14030E-04  4296   0.749E-02    0.512E-01
DAV:  21    -0.552996542094E+03    0.27428E-04   -0.12348E-05  2496   0.199E-02    0.484E-01
DAV:  22    -0.552996538002E+03    0.40918E-05   -0.47470E-06  2440   0.176E-02
   1 F= -.55299654E+03 E0= -.55299654E+03  d E =-.525586E-55

S22, as DFT relaxed it:
Pm; a 7.451, b 8.146, c 14.378, α 90.0, β 90.0, γ 90.0
Li 2c 0.504 0.753 0.997
Li 2c 0.827 0.752 0.498
Ga 1b 0.407 0.500 0.513
Ga 1b 0.926 0.500 0.013
Ga 1a 0.324 0.000 0.449
Ga 1a 0.009 0.000 0.949
Pd 2c 0.229 0.249 0.535
Pd 2c 0.104 0.249 0.035
I 2c 0.132 0.753 0.356
I 2c 0.802 0.748 0.136
I 2c 0.531 0.748 0.636
I 2c 0.201 0.753 0.856
I 1b 0.320 0.500 0.120
I 1b 0.647 0.500 0.383
I 1b 0.686 0.500 0.883
I 1b 0.013 0.500 0.620
I 1a 0.326 0.000 0.116
I 1a 0.642 0.000 0.377
I 1a 0.692 0.000 0.876
I 1a 0.008 0.000 0.616
Li has 6 I at 2.95–3.06 Å; Ga has 3 I at 2.59–2.84 Å; Pd has 4 I at 2.67–2.87 Å; Ga–Pd contacts of 2.46–2.48 Å.

The relaxation of S22 on the coarser k-mesh, printed by the script:
step   energy/eV  volume/Å³  force/(eV/Å)  pressure/GPa  cycles
   1  -552.86321    844.032        0.1845         1.035      18
   2  -552.90873    861.015         0.196         0.658      16
   3  -552.95017    872.642        0.0221        -0.006      15

VASP's OSZICAR for S22, on the final 3×3×2 k-mesh:
       N       E                     dE             d eps       ncg     rms          rms(c)
DAV:   1    -0.553184033178E+03   -0.55318E+03   -0.69886E+00  3440   0.128E+01    0.682E+00
DAV:   2    -0.553081036480E+03    0.10300E+00   -0.70526E-01  4048   0.953E+00    0.463E+00
DAV:   3    -0.553088844174E+03   -0.78077E-02   -0.19257E-01  3976   0.392E+00    0.337E+00
DAV:   4    -0.553093184749E+03   -0.43406E-02   -0.57976E-02  4792   0.801E-01    0.279E+00
DAV:   5    -0.553094380997E+03   -0.11962E-02   -0.54981E-02  4536   0.748E-01    0.223E+00
DAV:   6    -0.553092381181E+03    0.19998E-02   -0.88949E-03  4424   0.546E-01    0.712E-01
DAV:   7    -0.553094157968E+03   -0.17768E-02   -0.23633E-03  3976   0.395E-01    0.123E+00
DAV:   8    -0.553095747499E+03   -0.15895E-02   -0.20717E-03  4328   0.192E-01    0.311E+00
DAV:   9    -0.553093948092E+03    0.17994E-02   -0.24249E-03  4456   0.221E-01    0.119E+00
DAV:  10    -0.553093688295E+03    0.25980E-03   -0.45755E-04  3856   0.865E-02    0.927E-01
DAV:  11    -0.553093215787E+03    0.47251E-03   -0.63285E-05  3200   0.394E-02    0.518E-01
DAV:  12    -0.553093106351E+03    0.10944E-03   -0.29484E-05  2600   0.281E-02    0.416E-01
DAV:  13    -0.553092888879E+03    0.21747E-03   -0.13413E-05  2304   0.254E-02    0.185E-01
DAV:  14    -0.553092769597E+03    0.11928E-03   -0.11593E-05  2112   0.169E-02    0.582E-02
DAV:  15    -0.553092758877E+03    0.10721E-04   -0.48688E-06  2040   0.156E-02    0.444E-02
DAV:  16    -0.553092734954E+03    0.23923E-04   -0.30073E-06  1968   0.109E-02    0.188E-02
DAV:  17    -0.553092728145E+03    0.68084E-05   -0.20396E-06  1992   0.100E-02
   1 F= -.55309273E+03 E0= -.55309273E+03  d E =-.293853E-12

S23, as DFT relaxed it:
Pm; a 7.174, b 8.126, c 7.453, α 90.0, β 93.2, γ 90.0
Li 2c 0.007 0.745 0.007
Ga 1b 0.106 0.500 0.508
Ga 1a 0.973 0.000 0.588
Pd 2c 0.930 0.251 0.405
I 1a 0.234 0.000 0.843
I 1b 0.765 0.500 0.175
I 1a 0.756 0.000 0.181
I 1b 0.252 0.500 0.834
I 2c 0.732 0.249 0.699
I 2c 0.288 0.252 0.324
Li has 6 I at 2.94–3.08 Å; Ga has 3 I at 2.59–2.81 Å; Pd has 4 I at 2.67–2.88 Å; Ga–Pd contacts of 2.47 Å.

The relaxation of S23 on the coarser k-mesh, printed by the script:
step   energy/eV  volume/Å³  force/(eV/Å)  pressure/GPa  cycles
   1  -276.45098    420.337          0.18         1.024      15
   2  -276.47268    428.795        0.1813         0.641      14
   3  -276.49239     433.83        0.0151         0.009      14

VASP's OSZICAR for S23, on the final 3×3×3 k-mesh:
       N       E                     dE             d eps       ncg     rms          rms(c)
DAV:   1    -0.276530813753E+03   -0.27653E+03   -0.31105E+00  1856   0.109E+01    0.390E+00
DAV:   2    -0.276536368564E+03   -0.55548E-02   -0.42445E-01  3024   0.492E+00    0.389E+00
DAV:   3    -0.276542465899E+03   -0.60973E-02   -0.38297E-02  3032   0.872E-01    0.354E+00
DAV:   4    -0.276544952636E+03   -0.24867E-02   -0.34413E-02  2944   0.960E-01    0.227E+00
DAV:   5    -0.276545781721E+03   -0.82908E-03   -0.18699E-02  2984   0.151E+00    0.156E+00
DAV:   6    -0.276544480776E+03    0.13009E-02   -0.55402E-03  2728   0.102E+00    0.832E-01
DAV:   7    -0.276543484253E+03    0.99652E-03   -0.23556E-03  2648   0.248E-01    0.490E-01
DAV:   8    -0.276543929830E+03   -0.44558E-03   -0.68451E-04  3120   0.163E-01    0.524E-01
DAV:   9    -0.276543913707E+03    0.16123E-04   -0.12899E-04  2416   0.404E-02    0.503E-01
DAV:  10    -0.276543881660E+03    0.32047E-04   -0.17374E-05  2040   0.206E-02    0.465E-01
DAV:  11    -0.276543687615E+03    0.19405E-03   -0.72343E-06  1736   0.214E-02    0.179E-01
DAV:  12    -0.276543631918E+03    0.55697E-04   -0.42808E-06  1648   0.170E-02    0.108E-01
DAV:  13    -0.276543594797E+03    0.37120E-04   -0.33207E-06  1688   0.150E-02    0.849E-02
DAV:  14    -0.276543591890E+03    0.29069E-05   -0.25047E-06  1624   0.124E-02
   1 F= -.27654359E+03 E0= -.27654359E+03  d E =-.130205E-45

S25, as DFT relaxed it:
Pmn21; a 8.142, b 7.462, c 14.310, α 90.0, β 90.0, γ 90.0
Li 4b 0.255 0.330 0.002
Ga 2a 0.500 0.833 0.051
Ga 2a 0.500 0.085 0.488
Pd 4b 0.251 0.735 0.966
I 2a 0.500 0.517 0.881
I 2a 0.500 0.844 0.618
I 2a 0.500 0.479 0.381
I 2a 0.500 0.151 0.123
I 4b 0.747 0.634 0.145
I 4b 0.252 0.964 0.365
Li has 6 I at 2.95–3.05 Å; Ga has 3 I at 2.58–2.83 Å; Pd has 4 I at 2.67–2.87 Å; Ga–Pd contacts of 2.47 Å.

The relaxation of S25 on the coarser k-mesh, printed by the script:
step   energy/eV  volume/Å³  force/(eV/Å)  pressure/GPa  cycles
   1  -552.86985    842.599        0.1712          1.03      18
   2  -552.91223    859.552        0.1727         0.654      13
   3  -552.95578    869.457         0.017         0.018      12

VASP's OSZICAR for S25, on the final 3×3×2 k-mesh:
       N       E                     dE             d eps       ncg     rms          rms(c)
DAV:   1    -0.553187056615E+03   -0.55319E+03   -0.70762E+00  3504   0.132E+01    0.687E+00
DAV:   2    -0.553072899698E+03    0.11416E+00   -0.74701E-01  4064   0.999E+00    0.467E+00
DAV:   3    -0.553079800383E+03   -0.69007E-02   -0.20078E-01  3968   0.403E+00    0.341E+00
DAV:   4    -0.553084654757E+03   -0.48544E-02   -0.59149E-02  4776   0.770E-01    0.284E+00
DAV:   5    -0.553085817306E+03   -0.11625E-02   -0.52694E-02  4520   0.738E-01    0.222E+00
DAV:   6    -0.553083812891E+03    0.20044E-02   -0.95056E-03  4416   0.585E-01    0.610E-01
DAV:   7    -0.553085460816E+03   -0.16479E-02   -0.24039E-03  4000   0.406E-01    0.107E+00
DAV:   8    -0.553086961331E+03   -0.15005E-02   -0.12986E-03  4264   0.161E-01    0.277E+00
DAV:   9    -0.553085424652E+03    0.15367E-02   -0.11436E-03  4424   0.168E-01    0.124E+00
DAV:  10    -0.553085200179E+03    0.22447E-03   -0.26780E-04  3896   0.650E-02    0.101E+00
DAV:  11    -0.553084752600E+03    0.44758E-03   -0.37897E-05  2936   0.345E-02    0.624E-01
DAV:  12    -0.553084637519E+03    0.11508E-03   -0.29382E-05  2752   0.229E-02    0.512E-01
DAV:  13    -0.553084333818E+03    0.30370E-03   -0.10155E-05  2240   0.279E-02    0.188E-01
DAV:  14    -0.553084225753E+03    0.10806E-03   -0.12746E-05  2136   0.176E-02    0.718E-02
DAV:  15    -0.553084208101E+03    0.17652E-04   -0.64838E-06  2048   0.159E-02    0.465E-02
DAV:  16    -0.553084181506E+03    0.26595E-04   -0.38868E-06  2016   0.132E-02    0.168E-02
DAV:  17    -0.553084172903E+03    0.86024E-05   -0.24480E-06  1952   0.103E-02    0.721E-03
DAV:  18    -0.553084173393E+03   -0.49001E-06   -0.16156E-06  1928   0.812E-03
   1 F= -.55308417E+03 E0= -.55308417E+03  d E =-.375738E-11

S26, as DFT relaxed it:
Pmc21; a 8.141, b 7.466, c 14.314, α 90.0, β 90.0, γ 90.0
Li 4c 0.746 0.831 0.003
Ga 2a 0.000 0.584 0.488
Ga 2b 0.500 0.667 0.551
Pd 4c 0.251 0.764 0.466
I 4c 0.747 0.866 0.645
I 4c 0.752 0.536 0.865
I 2a 0.000 0.022 0.879
I 2a 0.000 0.342 0.617
I 2b 0.500 0.016 0.883
I 2b 0.500 0.351 0.625
Li has 6 I at 2.93–3.07 Å; Ga has 3 I at 2.59–2.84 Å; Pd has 4 I at 2.67–2.88 Å; Ga–Pd contacts of 2.47 Å.

The relaxation of S26 on the coarser k-mesh, printed by the script:
step   energy/eV  volume/Å³  force/(eV/Å)  pressure/GPa  cycles
   1  -552.87228    843.212        0.1739         1.027      19
   2  -552.91434    860.177         0.177         0.649      13
   3    -552.957    870.011         0.018         0.013      12

VASP's OSZICAR for S26, on the final 3×3×2 k-mesh:
       N       E                     dE             d eps       ncg     rms          rms(c)
DAV:   1    -0.553196839493E+03   -0.55320E+03   -0.70711E+00  3512   0.133E+01    0.685E+00
DAV:   2    -0.553077993639E+03    0.11885E+00   -0.76766E-01  4064   0.101E+01    0.467E+00
DAV:   3    -0.553084610296E+03   -0.66167E-02   -0.20486E-01  3936   0.404E+00    0.343E+00
DAV:   4    -0.553089613457E+03   -0.50032E-02   -0.59259E-02  4688   0.751E-01    0.284E+00
DAV:   5    -0.553090828945E+03   -0.12155E-02   -0.54992E-02  4560   0.776E-01    0.221E+00
DAV:   6    -0.553088845866E+03    0.19831E-02   -0.98117E-03  4400   0.607E-01    0.601E-01
DAV:   7    -0.553090446740E+03   -0.16009E-02   -0.23285E-03  3968   0.385E-01    0.107E+00
DAV:   8    -0.553091887981E+03   -0.14412E-02   -0.11615E-03  4288   0.149E-01    0.270E+00
DAV:   9    -0.553090398864E+03    0.14891E-02   -0.10409E-03  4440   0.156E-01    0.123E+00
DAV:  10    -0.553090224956E+03    0.17391E-03   -0.23154E-04  3808   0.601E-02    0.105E+00
DAV:  11    -0.553089748240E+03    0.47672E-03   -0.37639E-05  2880   0.351E-02    0.625E-01
DAV:  12    -0.553089628807E+03    0.11943E-03   -0.28802E-05  2792   0.257E-02    0.506E-01
DAV:  13    -0.553089341748E+03    0.28706E-03   -0.12797E-05  2224   0.267E-02    0.198E-01
DAV:  14    -0.553089223621E+03    0.11813E-03   -0.10776E-05  2096   0.169E-02    0.745E-02
DAV:  15    -0.553089215519E+03    0.81023E-05   -0.52711E-06  2040   0.160E-02
   1 F= -.55308922E+03 E0= -.55308922E+03  d E =-.103658E-11

S148, as DFT relaxed it:
C2; a 8.549, b 17.060, c 11.706, α 90.0, β 90.2, γ 90.0
Li 4c 0.245 0.324 0.749
Li 2a 0.000 0.470 0.000
Li 2b 0.500 0.200 0.500
Ga 2b 0.000 0.221 0.500
Ga 2a 0.500 0.448 0.000
Ga 4c 0.729 0.084 0.249
Pd 4c 0.968 0.064 0.127
Pd 4c 0.965 0.105 0.373
I 4c 0.470 0.202 0.750
I 4c 0.034 0.467 0.248
I 4c 0.764 0.318 0.500
I 4c 0.261 0.352 0.993
I 4c 0.973 0.223 0.772
I 4c 0.267 0.099 0.017
I 4c 0.513 0.444 0.274
I 4c 0.732 0.070 0.518
Li has 5 or 6 I at 2.83–3.03 Å; Ga has 2 or 3 I at 2.61–3.13 Å; Pd has 4 I at 2.69–3.01 Å.

The relaxation of S148 on the coarser k-mesh, printed by the script:
step   energy/eV  volume/Å³  force/(eV/Å)  pressure/GPa  cycles
   1  -552.70884     826.52        0.1757         1.101      17
   2     -552.76    843.157         0.177         0.654      14
   3  -552.79643    853.625        0.0271         0.033      15

VASP's OSZICAR for S148, on the final 3×3×2 k-mesh:
       N       E                     dE             d eps       ncg     rms          rms(c)
DAV:   1    -0.553003607327E+03   -0.55300E+03   -0.74156E+00  3438   0.130E+01    0.706E+00
DAV:   2    -0.552894164799E+03    0.10944E+00   -0.69243E-01  3984   0.987E+00    0.475E+00
DAV:   3    -0.552902085271E+03   -0.79205E-02   -0.21511E-01  3926   0.408E+00    0.318E+00
DAV:   4    -0.552908790434E+03   -0.67052E-02   -0.69567E-02  4808   0.852E-01    0.271E+00
DAV:   5    -0.552909388521E+03   -0.59809E-03   -0.33886E-02  4524   0.617E-01    0.231E+00
DAV:   6    -0.552907126721E+03    0.22618E-02   -0.11223E-02  4288   0.345E-01    0.440E-01
DAV:   7    -0.552908281796E+03   -0.11551E-02   -0.25742E-03  3960   0.280E-01    0.785E-01
DAV:   8    -0.552908552384E+03   -0.27059E-03   -0.84549E-04  4040   0.700E-02    0.120E+00
DAV:   9    -0.552909219419E+03   -0.66703E-03   -0.22555E-04  3650   0.918E-02    0.181E+00
DAV:  10    -0.552909294684E+03   -0.75265E-04   -0.76627E-05  3336   0.274E-02    0.186E+00
DAV:  11    -0.552908509048E+03    0.78564E-03   -0.19266E-04  3986   0.120E-01    0.124E+00
DAV:  12    -0.552908319227E+03    0.18982E-03   -0.55408E-05  3296   0.417E-02    0.105E+00
DAV:  13    -0.552908279924E+03    0.39303E-04   -0.53281E-06  2170   0.207E-02    0.100E+00
DAV:  14    -0.552907968285E+03    0.31164E-03   -0.14283E-05  2248   0.352E-02    0.692E-01
DAV:  15    -0.552907534611E+03    0.43367E-03   -0.70432E-05  3296   0.418E-02    0.252E-01
DAV:  16    -0.552907483755E+03    0.50855E-04   -0.12221E-05  2280   0.178E-02    0.201E-01
DAV:  17    -0.552907485011E+03   -0.12552E-05   -0.38371E-06  2136   0.134E-02
   1 F= -.55290749E+03 E0= -.55290749E+03  d E =-.127143E-26

Ga2PdI8, as DFT relaxed it:
C2/m; a 13.727, b 8.394, c 7.534, α 90.0, β 94.7, γ 90.0
Ga 4i 0.291 0.500 0.659
Pd 2a 0.000 0.000 0.000
I 8j 0.116 0.777 0.147
I 4i 0.342 0.500 0.345
I 4i 0.111 0.500 0.682
Ga has 4 I at 2.50–2.64 Å; Pd has 4 I at 2.64 Å.

The relaxation of Ga2PdI8 on the coarser k-mesh, printed by the script:
step   energy/eV  volume/Å³  force/(eV/Å)  pressure/GPa  cycles
   1  -242.72802    478.307        0.1283        -0.567      22
   2  -242.76179    468.796        0.1358        -0.483      13
   3  -242.82248    451.376        0.0849        -0.297      13
   4  -242.84674    436.219        0.0438         -0.07      13
   5  -242.84843    431.286         0.024         0.055      13
   6   -242.8494    432.573        0.0123          0.01      13

VASP's OSZICAR for Ga2PdI8, on the final 3×3×3 k-mesh:
       N       E                     dE             d eps       ncg     rms          rms(c)
DAV:   1    -0.242980334126E+03   -0.24298E+03   -0.35884E+00  1952   0.161E+01    0.470E+00
DAV:   2    -0.242850088104E+03    0.13025E+00   -0.75465E-01  2312   0.148E+01    0.364E+00
DAV:   3    -0.242851977660E+03   -0.18896E-02   -0.18981E-01  2164   0.380E+00    0.283E+00
DAV:   4    -0.242854576259E+03   -0.25986E-02   -0.49210E-02  2512   0.157E+00    0.253E+00
DAV:   5    -0.242855320281E+03   -0.74402E-03   -0.10658E-02  2528   0.107E+00    0.205E+00
DAV:   6    -0.242853742168E+03    0.15781E-02   -0.97721E-03  2496   0.988E-01    0.100E+00
DAV:   7    -0.242854640940E+03   -0.89877E-03   -0.22236E-03  2208   0.509E-01    0.713E-01
DAV:   8    -0.242854843115E+03   -0.20218E-03   -0.65854E-04  2520   0.892E-02    0.110E+00
DAV:   9    -0.242854797902E+03    0.45213E-04   -0.11242E-04  2240   0.110E-01    0.107E+00
DAV:  10    -0.242854550681E+03    0.24722E-03   -0.12915E-04  2424   0.100E-01    0.741E-01
DAV:  11    -0.242854378018E+03    0.17266E-03   -0.10327E-05  1624   0.277E-02    0.497E-01
DAV:  12    -0.242854316710E+03    0.61308E-04   -0.10708E-05  1736   0.341E-02    0.406E-01
DAV:  13    -0.242854178636E+03    0.13807E-03   -0.98461E-06  1376   0.308E-02    0.192E-01
DAV:  14    -0.242854130626E+03    0.48010E-04   -0.49290E-06  1384   0.143E-02    0.113E-01
DAV:  15    -0.242854106085E+03    0.24540E-04   -0.15978E-06  1216   0.111E-02    0.710E-02
DAV:  16    -0.242854072635E+03    0.33451E-04   -0.14857E-06  1136   0.137E-02    0.124E-02
DAV:  17    -0.242854067845E+03    0.47893E-05   -0.14154E-06  1096   0.788E-03    0.382E-03
DAV:  18    -0.242854066840E+03    0.10048E-05   -0.60081E-07  1072   0.664E-03
   1 F= -.24285407E+03 E0= -.24285407E+03  d E =-.132831E-25

GaPd5I2, as DFT relaxed it:
I4/mmm; a 4.054, b 4.054, c 19.790, α 90.0, β 90.0, γ 90.0
Ga 2b 0.500 0.500 0.000
Pd 8g 0.000 0.500 0.912
Pd 2a 0.000 0.000 0.000
I 4e 0.000 0.000 0.818
Ga has 8 I at 4.61 Å; Pd has 2 I at 2.75–3.61 Å.

The relaxation of GaPd5I2 on the coarser k-mesh, printed by the script:
step   energy/eV  volume/Å³  force/(eV/Å)  pressure/GPa  cycles
   1  -167.69989    171.586         0.134        -1.919      21
   2  -167.72545    168.162        0.1596        -1.625      14
   3  -167.74831    162.222        0.0935        -0.259      14
   4  -167.74978    162.845        0.0423         0.155      14
   5  -167.75008    162.602        0.0007         0.039      22

VASP's OSZICAR for GaPd5I2, on the final 8×8×4 k-mesh:
       N       E                     dE             d eps       ncg     rms          rms(c)
DAV:   1    -0.167782394331E+03   -0.16778E+03   -0.19469E+00  8936   0.112E+01    0.248E+00
DAV:   2    -0.167772915936E+03    0.94784E-02   -0.29700E-01 11992   0.602E+00    0.315E+00
DAV:   3    -0.167773717424E+03   -0.80149E-03   -0.25327E-02 12024   0.155E+00    0.286E+00
DAV:   4    -0.167779741369E+03   -0.60239E-02   -0.17622E-02 11520   0.204E+00    0.246E+00
DAV:   5    -0.167773121832E+03    0.66195E-02   -0.50017E-02 11296   0.382E+00    0.147E+00
DAV:   6    -0.167771855027E+03    0.12668E-02   -0.95775E-03 11176   0.113E+00    0.759E-01
DAV:   7    -0.167771733492E+03    0.12153E-03   -0.29465E-03 11736   0.414E-01    0.661E-01
DAV:   8    -0.167771695403E+03    0.38089E-04   -0.52931E-04 12040   0.175E-01    0.557E-01
DAV:   9    -0.167771583101E+03    0.11230E-03   -0.10584E-04 11288   0.903E-02    0.383E-01
DAV:  10    -0.167771306608E+03    0.27649E-03   -0.11045E-04 11096   0.102E-01    0.151E-01
DAV:  11    -0.167771406369E+03   -0.99761E-04   -0.37992E-05  9672   0.622E-02    0.902E-02
DAV:  12    -0.167771371710E+03    0.34659E-04   -0.11587E-05  8496   0.439E-02    0.370E-02
DAV:  13    -0.167771356924E+03    0.14786E-04   -0.34447E-06  5760   0.233E-02    0.456E-02
DAV:  14    -0.167771370800E+03   -0.13876E-04   -0.16284E-06  5712   0.111E-02    0.137E-02
DAV:  15    -0.167771372418E+03   -0.16178E-05   -0.76155E-07  5712   0.100E-02
   1 F= -.16777137E+03 E0= -.16776295E+03  d E =-.168351E-01

Ga5Pd13, as DFT relaxed it:
C2/m; a 24.221, b 4.039, c 5.463, α 90.0, β 102.5, γ 90.0
Ga 2a 0.000 0.000 0.000
Ga 4i 0.106 0.000 0.646
Ga 4i 0.323 0.000 0.687
Pd 2c 0.000 0.000 0.500
Pd 4i 0.113 0.000 0.126
Pd 4i 0.212 0.000 0.591
Pd 4i 0.225 0.000 0.109
Pd 4i 0.340 0.000 0.169
Pd 4i 0.429 0.000 0.625
Pd 4i 0.455 0.000 0.151
Ga has 8 or 10 neighbours at 2.50–2.95 Å; Pd has 11 to 13 neighbours at 2.50–3.10 Å.

The relaxation of Ga5Pd13 on the coarser k-mesh, printed by the script:
step   energy/eV  volume/Å³  force/(eV/Å)  pressure/GPa  cycles
   1   -338.9383    263.867        0.1077        -2.026      28
   2  -338.96808     260.89        0.0115         0.058      16

VASP's OSZICAR for Ga5Pd13, on the final 8×6×3 k-mesh:
       N       E                     dE             d eps       ncg     rms          rms(c)
DAV:   1    -0.339255860974E+03   -0.33926E+03   -0.50679E+00 40848   0.184E+01    0.660E+00
DAV:   2    -0.339315318431E+03   -0.59457E-01   -0.27471E+00 38704   0.229E+01    0.641E+00
DAV:   3    -0.338939498468E+03    0.37582E+00   -0.15638E+00 39432   0.125E+01    0.374E+00
DAV:   4    -0.338957158391E+03   -0.17660E-01   -0.27636E-01 40328   0.449E+00    0.319E+00
DAV:   5    -0.338954498986E+03    0.26594E-02   -0.84197E-02 43216   0.291E+00    0.290E+00
DAV:   6    -0.338956919711E+03   -0.24207E-02   -0.31598E-02 43008   0.158E+00    0.193E+00
DAV:   7    -0.338954745075E+03    0.21746E-02   -0.15373E-02 39280   0.133E+00    0.864E-01
DAV:   8    -0.338954358911E+03    0.38616E-03   -0.64797E-03 40040   0.107E+00    0.410E-01
DAV:   9    -0.338953783152E+03    0.57576E-03   -0.20431E-03 40584   0.632E-01    0.159E-01
DAV:  10    -0.338953958124E+03   -0.17497E-03   -0.68453E-04 45104   0.232E-01    0.193E-01
DAV:  11    -0.338953669222E+03    0.28890E-03   -0.21608E-04 41088   0.111E-01    0.189E-01
DAV:  12    -0.338954045571E+03   -0.37635E-03   -0.10903E-04 36240   0.581E-02    0.341E-01
DAV:  13    -0.338953830750E+03    0.21482E-03   -0.23243E-05 25040   0.398E-02    0.859E-02
DAV:  14    -0.338953861227E+03   -0.30478E-04   -0.36378E-06 18296   0.206E-02    0.111E-01
DAV:  15    -0.338953794814E+03    0.66413E-04   -0.26239E-06 17818   0.159E-02    0.289E-02
DAV:  16    -0.338953787923E+03    0.68914E-05   -0.22370E-06 17936   0.103E-02    0.157E-02
DAV:  17    -0.338953790700E+03   -0.27773E-05   -0.14666E-06 17546   0.830E-03
   1 F= -.33895379E+03 E0= -.33894301E+03  d E =-.215692E-01

GaPd3, as DFT relaxed it:
I4/mcm; a 5.345, b 5.345, c 8.167, α 90.0, β 90.0, γ 90.0
Ga 4b 0.500 0.000 0.250
Pd 8h 0.695 0.805 0.500
Pd 4a 0.000 0.000 0.250
Ga has 8 neighbours at 2.52–2.67 Å; Pd has 11 or 12 neighbours at 2.52–2.94 Å.

The relaxation of GaPd3 on the coarser k-mesh, printed by the script:
step   energy/eV  volume/Å³  force/(eV/Å)  pressure/GPa  cycles
   1  -152.30884    118.094        0.1104        -2.267      14
   2   -152.3261    116.659         0.033         0.123      12
   3  -152.32639    116.679        0.0128         0.002      14

VASP's OSZICAR for GaPd3, on the final 8×8×8 k-mesh:
       N       E                     dE             d eps       ncg     rms          rms(c)
DAV:   1    -0.152381791790E+03   -0.15238E+03   -0.21557E+00 13872   0.126E+01    0.396E+00
DAV:   2    -0.152347453928E+03    0.34338E-01   -0.32148E-01 16896   0.570E+00    0.287E+00
DAV:   3    -0.152349278098E+03   -0.18242E-02   -0.46502E-02 15816   0.299E+00    0.283E+00
DAV:   4    -0.152348883731E+03    0.39437E-03   -0.20617E-02 15536   0.201E+00    0.229E+00
DAV:   5    -0.152348757810E+03    0.12592E-03   -0.11676E-02 15296   0.181E+00    0.723E-01
DAV:   6    -0.152348402444E+03    0.35537E-03   -0.46700E-03 14488   0.127E+00    0.947E-01
DAV:   7    -0.152347703150E+03    0.69929E-03   -0.14164E-03 15008   0.318E-01    0.160E+00
DAV:   8    -0.152348182635E+03   -0.47949E-03   -0.85101E-04 17624   0.141E-01    0.625E-01
DAV:   9    -0.152348008310E+03    0.17433E-03   -0.10358E-04 12624   0.580E-02    0.273E-01
DAV:  10    -0.152347977872E+03    0.30438E-04   -0.57638E-06  8688   0.154E-02    0.190E-01
DAV:  11    -0.152347884260E+03    0.93611E-04   -0.15211E-06  6616   0.105E-02    0.239E-02
DAV:  12    -0.152347899922E+03   -0.15661E-04   -0.40222E-07  6440   0.808E-03    0.129E-02
DAV:  13    -0.152347896980E+03    0.29415E-05   -0.17828E-07  6000   0.422E-03    0.557E-03
DAV:  14    -0.152347895115E+03    0.18658E-05   -0.11300E-07  6112   0.412E-03
   1 F= -.15234790E+03 E0= -.15233760E+03  d E =-.205873E-01

Ga3Pd5, as DFT relaxed it:
Pbam; a 5.465, b 10.596, c 3.982, α 90.0, β 90.0, γ 90.0
Ga 2a 0.000 0.000 0.000
Ga 4h 0.656 0.855 0.500
Pd 2c 0.500 0.000 0.000
Pd 4g 0.909 0.768 0.000
Pd 4h 0.692 0.605 0.500
Ga has 8 or 10 neighbours at 2.51–2.96 Å; Pd has 12 to 14 neighbours at 2.51–3.32 Å.

The relaxation of Ga3Pd5 on the coarser k-mesh, printed by the script:
step   energy/eV  volume/Å³  force/(eV/Å)  pressure/GPa  cycles
   1  -286.84403    232.716        0.0901        -1.792      21
   2  -286.86455    230.563        0.0223         0.055      16
   3   -286.8656    230.564        0.0055         0.091      19

VASP's OSZICAR for Ga3Pd5, on the final 8×6×3 k-mesh:
       N       E                     dE             d eps       ncg     rms          rms(c)
DAV:   1    -0.287796888222E+03   -0.28780E+03   -0.60953E+00 18832   0.290E+01    0.810E+00
DAV:   2    -0.287334563779E+03    0.46232E+00   -0.49991E+00 18256   0.334E+01    0.669E+00
DAV:   3    -0.286857202517E+03    0.47736E+00   -0.10688E+00 16496   0.157E+01    0.348E+00
DAV:   4    -0.286897767528E+03   -0.40565E-01   -0.44559E-01 19216   0.424E+00    0.376E+00
DAV:   5    -0.286901753056E+03   -0.39855E-02   -0.61474E-02 19744   0.146E+00    0.409E+00
DAV:   6    -0.286900598303E+03    0.11548E-02   -0.11239E-02 21216   0.725E-01    0.506E+00
DAV:   7    -0.286904684681E+03   -0.40864E-02   -0.20092E-02 19640   0.139E+00    0.444E+00
DAV:   8    -0.286902307180E+03    0.23775E-02   -0.12583E-02 19240   0.102E+00    0.311E+00
DAV:   9    -0.286902196258E+03    0.11092E-03   -0.25279E-03 19776   0.287E-01    0.284E+00
DAV:  10    -0.286902648576E+03   -0.45232E-03   -0.65440E-04 20280   0.111E-01    0.325E+00
DAV:  11    -0.286901121178E+03    0.15274E-02   -0.19902E-03 17168   0.551E-01    0.249E+00
DAV:  12    -0.286898566404E+03    0.25548E-02   -0.18669E-03 19632   0.422E-01    0.402E-01
DAV:  13    -0.286899120372E+03   -0.55397E-03   -0.31388E-04 18192   0.145E-01    0.804E-01
DAV:  14    -0.286899889332E+03   -0.76896E-03   -0.16477E-04 18328   0.165E-01    0.150E+00
DAV:  15    -0.286898808610E+03    0.10807E-02   -0.34440E-04 17520   0.284E-01    0.552E-01
DAV:  16    -0.286898738652E+03    0.69958E-04   -0.10088E-04 17578   0.719E-02    0.443E-01
DAV:  17    -0.286898720869E+03    0.17784E-04   -0.89150E-06 10000   0.246E-02    0.411E-01
DAV:  18    -0.286898652272E+03    0.68596E-04   -0.65889E-06  9012   0.301E-02    0.341E-01
DAV:  19    -0.286898494070E+03    0.15820E-03   -0.46045E-05 16176   0.537E-02    0.136E-01
DAV:  20    -0.286898461840E+03    0.32230E-04   -0.69250E-06  9178   0.213E-02    0.102E-01
DAV:  21    -0.286898456244E+03    0.55959E-05   -0.24854E-06  7944   0.119E-02    0.918E-02
DAV:  22    -0.286898391427E+03    0.64817E-04   -0.37757E-06  7804   0.232E-02    0.253E-02
DAV:  23    -0.286898366302E+03    0.25125E-04   -0.49002E-06  8362   0.144E-02    0.246E-02
DAV:  24    -0.286898375016E+03   -0.87138E-05   -0.24573E-06  7736   0.146E-02    0.131E-02
DAV:  25    -0.286898375115E+03   -0.99157E-07   -0.12664E-06  7692   0.813E-03
   1 F= -.28689838E+03 E0= -.28688260E+03  d E =-.315451E-01

LiGaI3, as DFT relaxed it:
P21/m; a 7.140, b 11.313, c 8.387, α 90.0, β 91.7, γ 90.0
Li 2c 0.000 0.500 0.500
Li 2b 0.500 0.500 0.000
Ga 2e 0.028 0.250 0.031
Ga 2e 0.868 0.750 0.242
I 2e 0.334 0.750 0.934
I 4f 0.659 0.570 0.320
I 4f 0.172 0.068 0.187
I 2e 0.143 0.750 0.454
Li has 6 I at 2.93–3.11 Å; Ga has 3 I at 2.61–2.63 Å.

The relaxation of LiGaI3 on the coarser k-mesh, printed by the script:
step   energy/eV  volume/Å³  force/(eV/Å)  pressure/GPa  cycles
   1  -369.86447    695.852        0.0932        -0.356      16
   2  -369.88747    682.026         0.096        -0.111      10
   3  -369.89611    673.249        0.0336          0.09      10
   4  -369.89833    677.145        0.0044        -0.036      14

VASP's OSZICAR for LiGaI3, on the final 3×3×2 k-mesh:
       N       E                     dE             d eps       ncg     rms          rms(c)
DAV:   1    -0.369905899419E+03   -0.36991E+03   -0.49863E+00  2248   0.116E+01    0.668E+00
DAV:   2    -0.369893241283E+03    0.12658E-01   -0.39936E-01  3192   0.537E+00    0.494E+00
DAV:   3    -0.369905622243E+03   -0.12381E-01   -0.20000E-01  3280   0.430E+00    0.301E+00
DAV:   4    -0.369902709717E+03    0.29125E-02   -0.51947E-02  3368   0.373E+00    0.223E+00
DAV:   5    -0.369899809232E+03    0.29005E-02   -0.21143E-02  3448   0.154E+00    0.437E-01
DAV:   6    -0.369900428536E+03   -0.61930E-03   -0.44603E-03  3112   0.663E-01    0.480E-01
DAV:   7    -0.369899509858E+03    0.91868E-03   -0.53987E-04  3648   0.289E-01    0.579E-01
DAV:   8    -0.369900463061E+03   -0.95320E-03   -0.30870E-04  3184   0.250E-01    0.389E-01
DAV:   9    -0.369900197035E+03    0.26603E-03   -0.89768E-05  2584   0.824E-02    0.912E-02
DAV:  10    -0.369900145601E+03    0.51434E-04   -0.11630E-05  2224   0.374E-02    0.349E-02
DAV:  11    -0.369900151741E+03   -0.61399E-05   -0.15117E-06  1816   0.773E-03    0.358E-02
DAV:  12    -0.369900104817E+03    0.46924E-04   -0.24622E-06  1736   0.143E-02    0.285E-02
DAV:  13    -0.369900140675E+03   -0.35858E-04   -0.15424E-06  1688   0.134E-02    0.111E-02
DAV:  14    -0.369900131776E+03    0.88987E-05   -0.48078E-07  1672   0.595E-03    0.841E-04
DAV:  15    -0.369900130788E+03    0.98866E-06   -0.39729E-07  1672   0.390E-03
   1 F= -.36990013E+03 E0= -.36990013E+03  d E =-.396624E-15

